# Phonons of Mg3As2 in DFT: Ba12Mg7Be2As6Cl24

Calculated with VASP (r²SCAN+rVV10) and phonopy.

## The displacements

| Run | Atom | Displacement (Å) | Energy above the undisplaced cell (meV) | Restoring force over displacement (eV/Å²) | Electronic steps |
| --- | --- | --- | --- | --- | --- |
| 1 | Mg 1 | −0.0115 0.0115 0.0115 | 1.03 | 5.267 | 11 |
| 2 | Mg 1 | 0.0115 −0.0115 0.0115 | 1.33 | 6.775 | 11 |
| 3 | Mg 1 | 0.0115 0.0115 −0.0115 | 0.87 | 4.200 | 11 |
| 4 | As 25 | −0.0115 0.0115 0.0115 | 1.82 | 8.938 | 12 |
| 5 | As 25 | 0.0115 −0.0115 0.0115 | 1.32 | 6.853 | 11 |
| 6 | As 37 | −0.0115 0.0115 0.0115 | 1.71 | 8.606 | 11 |
| 7 | Mg 1 | 0.0115 −0.0115 −0.0115 | 1.02 | 4.989 | 11 |
| 8 | Mg 1 | −0.0115 0.0115 −0.0115 | 1.32 | 6.487 | 12 |
| 9 | Mg 1 | −0.0115 −0.0115 0.0115 | 0.76 | 3.944 | 11 |
| 10 | As 25 | 0.0115 −0.0115 −0.0115 | 1.71 | 8.721 | 11 |
| 11 | As 25 | −0.0115 0.0115 −0.0115 | 1.38 | 6.680 | 11 |
| 12 | As 37 | 0.0115 −0.0115 −0.0115 | 1.71 | 8.607 | 12 |

## The run that the report quotes

```
DAV:   6    -0.356807840348E+03    0.29872E-04   -0.84774E-04  3456   0.175E-01    0.322E-02
DAV:   7    -0.356807850609E+03   -0.10262E-04   -0.73475E-05  3296   0.721E-02    0.187E-02
DAV:   8    -0.356807871246E+03   -0.20637E-04   -0.31705E-05  3536   0.387E-02    0.557E-03
DAV:   9    -0.356807874943E+03   -0.36975E-05   -0.50608E-06  2464   0.155E-02    0.323E-03
DAV:  10    -0.356807878538E+03   -0.35949E-05   -0.11842E-06  1728   0.113E-02    0.124E-03
DAV:  11    -0.356807879849E+03   -0.13110E-05   -0.41326E-07  1580   0.381E-03    0.591E-04
DAV:  12    -0.356807880138E+03   -0.28910E-06   -0.11770E-07  1584   0.286E-03
   1 F= -.35680788E+03 E0= -.35680788E+03  d E =-.964654E-16
```

```
  FREE ENERGIE OF THE ION-ELECTRON SYSTEM (eV)
  ---------------------------------------------------
  free  energy   TOTEN  =      -356.80788014 eV

  energy  without entropy=     -356.80788014  energy(sigma->0) =     -356.80788014
 POSITION                                       TOTAL-FORCE (eV/Angst)
 -----------------------------------------------------------------------------------
     -1.48417      7.56170      1.78640         0.030363     -0.034930     -0.025032
     -1.48417      4.75035      4.36962        -0.000060      0.002279     -0.001974
      1.48417     -1.40568      1.78640        -0.000334     -0.000545     -0.000314
      1.40568      4.36962      1.48417        -0.001424     -0.000062      0.005162
      4.36962      1.48417      1.40568        -0.001786      0.001669     -0.002400
      1.78640     -1.48417      7.56170         0.002638      0.000697     -0.002679
      4.75035      4.36962     -1.48417        -0.003561     -0.009148     -0.011440
      1.78640      1.48417     -1.40568         0.010104      0.005668     -0.010774
      7.56170      1.78640     -1.48417        -0.001823      0.000316     -0.002086
      4.36962     -1.48417      4.75035        -0.005633      0.001584      0.001773
     -1.40568      1.78640      1.48417        -0.000580     -0.001314      0.003103
      1.48417      1.40568      4.36962         0.002333     -0.002765      0.000433
      7.64019     -1.40568      4.36962         0.029168     -0.029388     -0.024713
      7.64019      1.40568      1.78640         0.001918      0.000080      0.000280
      4.67186      7.56170      4.36962        -0.002311     -0.002732     -0.002560
      4.75035      1.78640      4.67186         0.000766      0.002180      0.003173
      4.67186      4.75035      1.78640         0.000338     -0.000564      0.002669
      7.56170      4.36962      4.67186        -0.002771     -0.003566      0.001112
      1.78640      7.64019      1.40568        -0.003386      0.003576     -0.000424
     -1.40568      4.36962      7.64019         0.000378     -0.001931     -0.000097
      4.36962      4.67186      7.56170         0.007792      0.003884     -0.012937
      1.40568      1.78640      7.64019        -0.005888     -0.006779     -0.009355
      4.36962      7.64019     -1.40568         0.000382      0.002680     -0.000475
      1.78640      4.67186      4.75035         0.000458     -0.000321     -0.000214
      3.07801      5.88336     -0.00000         0.000620     -0.010879     -0.009691
      0.00000      9.23404      0.27266         0.009573      0.002274     -0.004918
      0.27266     -0.00000      9.23404         0.000999      0.001536      0.000533
      0.00000      3.07801      5.88336        -0.001839      0.000303     -0.002263
      5.88336      0.00000      3.07801         0.003374     -0.005351      0.000141
      9.23404      0.27266     -0.00000         0.000194      0.005297      0.000968
      3.07801      0.27266      6.15602         0.000597     -0.005074     -0.009789
      6.15602     -3.07801      5.88336         0.009467      0.002256     -0.010739
      5.88336      6.15602     -3.07801        -0.004895      0.001514      0.000532
      6.15602      3.07801      0.27266        -0.001859      0.000305      0.003562
      0.27266      6.15602      3.07801         0.009268     -0.005387      0.000162
     -3.07801      5.88336      6.15602         0.000194     -0.000530      0.000937
     -3.06646      9.22249      3.06646        -0.086814      0.086819      0.124507
      3.07801     -3.07801      3.07801         0.001265     -0.001367     -0.000887
     -3.07801      3.07801      3.07801         0.001338     -0.001144     -0.001695
      3.07801      3.07801      3.07801         0.001436     -0.001142     -0.001592
 -----------------------------------------------------------------------------------
    total drift:                                0.000243     -0.000202     -0.000234
```

## Frequencies at the wave vectors that the supercell holds, in THz

Further known sources of error: the phonons' missing dipole–dipole term.
